# A search for the voltage window for F1-1: BaSr2Br3Cl3

Its self-consistent runs, the preliminary ones and those for corrections included. Energies and band edges depend on the cutoff and k-points, and different programs and functionals share no zero
| Program | Functional | Cutoff (eV) | Cell | Å³/atom | k-points | Energy (eV) | Pressure (GPa) | Largest force (eV/Å) |
| --- | --- | --- | --- | --- | --- | --- | --- | --- |
| VASP | r2scan+rvv10 (spin) | 500 | Ba4Br4Cl4 | 31.582 | 8 | −218.46160 |  | 0.0282 |
| VASP | r2scan+rvv10 | 600 | Ba4Br4Cl4 | 30.867 | 6 | −218.49382 | −0.008 | 0.0022 |
| VASP | r2scan+rvv10 | 600 | Ba4Br4Cl4 | 30.867 | 18 | −218.49966 | 0.036 | 0.0037 |
| VASP | r2scan+rvv10 (spin) | 500 | Sr4Br4Cl4 | 27.627 | 8 | −185.86484 |  | 0.0258 |
| VASP | r2scan+rvv10 | 600 | Sr4Br4Cl4 | 27.081 | 6 | −185.88781 | 0.002 | 0.0050 |
| VASP | r2scan+rvv10 | 600 | Sr4Br4Cl4 | 27.081 | 18 | −185.89023 | 0.044 | 0.0051 |
| VASP | r2scan+rvv10 (spin) | 500 | Li1Cl1 | 16.998 | 10 | −14.03082 |  | 0.0000 |
| VASP | r2scan+rvv10 | 600 | Li1Cl1 | 16.451 | 10 | −14.03993 | −0.006 | 0.0000 |
| VASP | r2scan+rvv10 | 600 | Li1Cl1 | 16.451 | 35 | −14.04104 | 0.012 | 0.0000 |
| VASP | r2scan+rvv10 (spin) | 500 | Sr6Li24 | 27.799 | 4 | −215.19934 |  | 0.0700 |
| VASP | r2scan+rvv10 (spin) | 600 | Sr6Li24 | 28.126 | 4 | −215.31283 | 0.030 | 0.0242 |
| VASP | r2scan+rvv10 | 500 | Sr6Li24 | 28.126 | 9 | −214.87786 |  | 0.0277 |
| VASP | r2scan+rvv10 (spin) | 500 | Sr6Li24 | 28.126 | 9 | −214.87785 |  | 0.0277 |
| VASP | r2scan+rvv10 (spin) | 600 | Sr6Li24 | 28.126 | 12 | −214.99127 | −0.082 | 0.0469 |
| VASP | r2scan+rvv10 (spin) | 500 | Ba6Li3Br14 | 32.826 | 3 | −411.06203 |  | 0.1017 |
| VASP | r2scan+rvv10 | 600 | Ba6Li3Br14 | 32.054 | 6 | −411.11355 | −0.012 | 0.0243 |
| VASP | r2scan+rvv10 | 600 | Ba6Li3Br14 | 32.054 | 16 | −411.14474 | −0.027 | 0.0192 |
| VASP | r2scan+rvv10 (spin) | 500 | Li1Br1 | 20.878 | 10 | −20.60768 |  | 0.0000 |
| VASP | r2scan+rvv10 | 600 | Li1Br1 | 20.242 | 8 | −20.60864 | 0.021 | 0.0000 |
| VASP | r2scan+rvv10 | 600 | Li1Br1 | 20.242 | 29 | −20.61835 | −0.082 | 0.0000 |
| VASP | r2scan+rvv10 (spin) | 500 | Sr2Li22 | 24.281 | 6 | −128.19976 |  | 0.0176 |
| VASP | r2scan+rvv10 | 600 | Sr2Li22 | 24.101 | 6 | −128.30068 | 0.010 | 0.0014 |
| VASP | r2scan+rvv10 | 600 | Sr2Li22 | 24.101 | 17 | −128.22674 | −0.088 | 0.0137 |
